# A search for the first reaction for F1-1: BaReMo5

Its self-consistent runs, the preliminary ones and those for corrections included. Energies and band edges depend on the cutoff and k-points, and different programs and functionals share no zero
| Program | Functional | Cutoff (eV) | Cell | Å³/atom | k-points | Energy (eV) | Pressure (GPa) | Largest force (eV/Å) |
| --- | --- | --- | --- | --- | --- | --- | --- | --- |
| VASP | r2scan+rvv10 (spin) | 500 | Re24Mo5 | 15.180 | 4 | −1426.47902 |  | 0.2404 |
| VASP | r2scan+rvv10 | 600 | Re24Mo5 | 15.059 | 4 | −1426.83970 | 0.002 | 0.0057 |
| VASP | r2scan+rvv10 (spin) | 500 | Re24Mo5 | 15.059 | 8 | −1426.44969 |  | 0.0378 |
| VASP | r2scan+rvv10 | 500 | Re24Mo5 | 15.059 | 8 | −1426.44972 |  | 0.0390 |
| VASP | r2scan+rvv10 | 600 | Re24Mo5 | 15.059 | 10 | −1426.73277 | −0.006 | 0.0755 |
| VASP | r2scan+rvv10 | 600 | O1H2 | 650.000 | 1 | −15.06425 | −0.002 | 0.0013 |
| VASP | r2scan+rvv10 | 600 | O1H2 | 650.000 | 1 | −15.06426 | −0.002 | 0.0012 |
| VASP | r2scan+rvv10 (spin) | 500 | H24O12 | 7.553 | 6 | −189.25167 |  | 0.1471 |
| VASP | r2scan+rvv10 | 600 | H24O12 | 7.623 | 6 | −189.36414 | 0.038 | 0.0126 |
| VASP | r2scan+rvv10 | 600 | H24O12 | 7.623 | 16 | −189.36403 | −0.232 | 0.0126 |
| VASP | r2scan+rvv10 (spin) | 500 | H24O12 | 7.799 | 6 | −189.14530 |  | 0.1302 |
| VASP | r2scan+rvv10 | 600 | H24O12 | 7.701 | 6 | −189.29033 | 0.054 | 0.0072 |
| VASP | r2scan+rvv10 | 600 | H24O12 | 7.701 | 18 | −189.29000 | −0.189 | 0.0077 |
| VASP | r2scan+rvv10 (spin) | 500 | H8O4 | 6.227 | 12 | −63.04217 |  | 0.1829 |
| VASP | r2scan+rvv10 | 600 | H8O4 | 6.064 | 12 | −63.09340 | 0.126 | 0.0226 |
| VASP | r2scan+rvv10 | 600 | H8O4 | 6.064 | 40 | −63.09294 | −0.169 | 0.0225 |
| VASP | r2scan+rvv10 (spin) | 500 | Ba4H8 | 18.667 | 10 | −144.56058 |  | 0.0388 |
| VASP | r2scan+rvv10 | 600 | Ba4H8 | 18.203 | 8 | −144.61247 | −0.002 | 0.0056 |
| VASP | r2scan+rvv10 | 600 | Ba4H8 | 18.203 | 24 | −144.61403 | −0.074 | 0.0061 |
| VASP | r2scan+rvv10 (spin) | 500 | Ba1O1 | 21.256 | 10 | −38.77653 |  | 0.0000 |
| VASP | r2scan+rvv10 | 600 | Ba1O1 | 21.052 | 8 | −38.77646 | −0.031 | 0.0000 |
| VASP | r2scan+rvv10 | 600 | Ba1O1 | 21.052 | 29 | −38.77855 | −0.047 | 0.0000 |
